# Self-consistent phonons for S1: Ba4Ti3Si3

Its self-consistent runs, the preliminary ones and those for corrections included. Energies and band edges depend on the cutoff and k-points, and different programs and functionals share no zero
| Program | Functional | Cutoff (eV) | Cell | Å³/atom | k-points | Energy (eV) | Pressure (GPa) | Largest force (eV/Å) |
| --- | --- | --- | --- | --- | --- | --- | --- | --- |
| Our DFT code | r2scan+rvv10 | 500 | Ba8Ti6Si6 | 34.474 | 9 | −66558.86123 | −0.039 | 0.0406 |
| Our DFT code | r2scan+rvv10 | 500 | Ba8Ti6Si6 | 34.568 | 15 | −66558.85416 | 0.000 | 0.0003 |
| Our DFT code | r2scan+rvv10 | 500 | Ba8Ti6Si6 | 34.568 | 25 | −66558.84585 | 0.008 | 0.0075 |
| Our DFT code | r2scan+rvv10 | 500 | Ba8Ti6Si6 | 34.568 | 32 | −66558.86037 | 0.010 | 0.0245 |
| Our DFT code | r2scan+rvv10 | 500 | Ba32Ti24Si24 | 34.545 | 8 | −266231.35330 | −0.185 | 2.4870 |
| Our DFT code | r2scan+rvv10 | 500 | Ba32Ti24Si24 | 34.545 | 8 | −266231.65950 | −0.436 | 1.6569 |
| Our DFT code | r2scan+rvv10 | 500 | Ba32Ti24Si24 | 34.545 | 8 | −266231.60874 | −0.496 | 1.8159 |
| Our DFT code | r2scan+rvv10 | 500 | Ba32Ti24Si24 | 34.545 | 8 | −266231.77269 | −0.312 | 1.8540 |
| Our DFT code | r2scan+rvv10 | 500 | Ba32Ti24Si24 | 34.545 | 8 | −266231.90994 | −0.178 | 1.5294 |
| Our DFT code | r2scan+rvv10 | 500 | Ba32Ti24Si24 | 34.545 | 8 | −266232.17085 | −0.267 | 1.8391 |
| Our DFT code | r2scan+rvv10 | 500 | Ba32Ti24Si24 | 34.545 | 8 | −266231.73301 | −0.208 | 1.9548 |
| Our DFT code | r2scan+rvv10 | 500 | Ba32Ti24Si24 | 34.545 | 8 | −266231.33272 | −0.305 | 1.4913 |
| Our DFT code | r2scan+rvv10 | 500 | Ba32Ti24Si24 | 34.545 | 8 | −266231.61853 | −0.454 | 1.7170 |
| Our DFT code | r2scan+rvv10 | 500 | Ba32Ti24Si24 | 34.545 | 8 | −266231.54872 | −0.005 | 1.7063 |
